# Adsorption in HSE06 for S2: LiAgH2O2

Its self-consistent runs, the preliminary ones and those for corrections included. Energies and band edges depend on the cutoff and k-points, and different programs and functionals share no zero. A gap that is reported also takes in k-points off these meshes
| Program | Functional | Cutoff (eV) | Cell | Å³/atom | k-points | Energy (eV) | Band edges on its mesh (eV) | Pressure (GPa) | Largest force (eV/Å) |
| --- | --- | --- | --- | --- | --- | --- | --- | --- | --- |
| Our DFT code | r2scan+rvv10 | 500 | Li4Ag4O8H8 | 9.223 | 18 | −35909.15828 | 6.1913 8.2021 | −0.217 | 0.0415 |
| Our DFT code | r2scan+rvv10 | 500 | Li4Ag4O8H8 | 9.197 | 18 | −35909.16143 | 6.2379 8.2318 | −0.001 | 0.0038 |
| Our DFT code | r2scan+rvv10 | 500 | Li4Ag4O8H8 | 9.197 | 63 | −35909.16136 | 6.2379 8.2318 | −0.001 | 0.0037 |
| Our DFT code | r2scan+rvv10 | 500 | Li8H16O16Ag8 | 17.934 | 4 | −71816.48532 | 0.8628 3.0570 | 0.267 | 0.0086 |
| Our DFT code | r2scan+rvv10 (spin) | 500 | Li8H17O16Ag8 | 17.568 | 5 | −71831.68183 | 2.2680 2.6794 | 0.084 | 0.5490 |
| Our DFT code | r2scan+rvv10 (spin) | 500 | Li8H17O16Ag8 | 17.568 | 5 | −71831.70564 | 2.1318 2.5735 | −0.059 | 0.4751 |
| Our DFT code | r2scan+rvv10 (spin) | 500 | Li8H17O16Ag8 | 17.568 | 13 | −71831.70828 | 2.1373 2.5428 | −0.066 | 0.4727 |
| Our DFT code | r2scan+rvv10 | 500 | Li8H16O16Ag8 | 17.934 | 9 | −71816.48608 | 0.8908 3.0575 | 0.257 | 0.0105 |
| Our DFT code | r2scan+rvv10 | 500 | Li8H16O16Ag8 | 17.934 | 5 | −71816.47893 | 0.8641 3.0597 | 0.277 | 0.0099 |
| Our DFT code | r2scan+rvv10 | 500 | Li8H16O16Ag8 | 17.934 | 4 | −71816.47893 | 0.8630 3.0575 | 0.269 | 0.0086 |
| Our DFT code | r2scan+rvv10 | 500 | H2 | 975.000 | 1 | −31.80139 | −10.7587 0.1264 | 0.000 | 0.0089 |
| Our DFT code | hse06+d4 (spin) | 420 | Li8H17O16Ag8 | 17.568 | 5 | −71749.05654 |  |  | 0.5181 |
| Our DFT code | r2scan+rvv10 (spin) | 500 | Li8H17O16Ag8 | 17.568 | 5 | −71831.70564 | 1.3732 2.5735 |  | 0.4751 |
| Our DFT code | r2scan+rvv10 (spin) | 500 | Li8H17O16Ag8 | 17.568 | 13 | −71831.70828 | 1.3978 2.5428 |  | 0.4727 |
| Our DFT code | r2scan+rvv10 | 500 | Li8H16O16Ag8 | 17.934 | 4 | −71816.47893 | 0.8630 3.0575 |  | 0.0086 |
| Our DFT code | r2scan+rvv10 | 500 | Li8H16O16Ag8 | 17.934 | 9 | −71816.48608 | 0.8908 3.0575 |  | 0.0105 |
| Our DFT code | hse06+d4 | 420 | Li8H16O16Ag8 | 17.934 | 4 | −71733.75660 | 0.1806 3.3611 |  | 0.2526 |
| Our DFT code | hse06+d4 | 420 | H2 | 975.000 | 1 | −31.79663 | −11.5705 −0.0797 |  | 0.1289 |

Further known sources of error: the slab's atoms that were held still.
